# A swap for S1: Ba5Mg4Br18

Its self-consistent runs, the preliminary ones and those for corrections included. Energies and band edges depend on the cutoff and k-points, and different programs and functionals share no zero. A gap that is reported also takes in k-points off these meshes
| Program | Functional | Cutoff (eV) | Cell | Å³/atom | k-points | Energy (eV) | Band edges on its mesh (eV) | Pressure (GPa) | Largest force (eV/Å) |
| --- | --- | --- | --- | --- | --- | --- | --- | --- | --- |
| Our DFT code | r2scan+rvv10 | 500 | Ba5Mg4Br18 | 31.779 | 10 | −87819.69429 | 3.1291 7.9205 | 0.011 | 0.0300 |
| Our DFT code | r2scan+rvv10 | 500 | Ba5Mg4Br18 | 31.716 | 10 | −87819.69569 | 3.1560 7.9391 | 0.001 | 0.0049 |
| Our DFT code | r2scan+rvv10 | 500 | Ba5Mg4Br18 | 31.716 | 26 | −87819.69582 | 3.1560 7.9391 | 0.000 | 0.0049 |
| Our DFT code | r2scan+rvv10 | 500 | Ba15Mg12Br54 | 31.716 | 3 | −263458.44654 | 3.1914 7.7922 | −0.008 | 0.0131 |
| Our DFT code | r2scan+rvv10 (spin) | 500 | Ba15Mg12Br54 | 31.716 | 3 | −263458.44654 | 3.1914 7.7922 | −0.008 | 0.0131 |
| Our DFT code | r2scan+rvv10 | 500 | Ba15Mg12Br54 | 31.716 | 3 | −263458.38150 | 3.0742 7.8262 | 0.091 | 0.0025 |
| Our DFT code | r2scan+rvv10 (spin) | 500 | Ba15Mg12Br54 | 31.716 | 3 | −263458.38150 | 3.0742 7.8262 | 0.091 | 0.0025 |
| Our DFT code | r2scan+rvv10 | 500 | Ba5Mg4Br18 | 31.716 | 14 | −87819.69574 | 3.1560 7.9391 | 0.000 | 0.0049 |
| Our DFT code | r2scan+rvv10 | 500 | Ba5Mg4Br18 | 31.716 | 10 | −87819.69569 | 3.1560 7.9391 |  |  |
| Our DFT code | r2scan+rvv10 | 500 | Ba5Mg4Br18 | 31.716 | 7 | −87819.69484 | 3.1561 7.9391 | 0.001 | 0.0049 |
| Our DFT code | r2scan+rvv10 | 500 | Ba15Mg12Br54 | 31.716 | 6 | −263458.44950 | 3.1913 7.7922 | −0.009 | 0.0132 |
| Our DFT code | r2scan+rvv10 | 500 | Ba15Mg12Br54 | 31.716 | 6 | −263458.38374 | 3.0741 7.8262 | 0.090 | 0.0025 |
| Our DFT code | r2scan+rvv10 | 500 | Ba15Mg12Br54 | 31.716 | 3 | −263459.08368 | 3.1563 7.9397 | −0.002 | 0.0201 |
